# Local structure and the atoms' vibrations: K12Mg4Zn3Sn5F36, polymorph F3

The nominal charges in K12Mg4Zn3Sn5F36 are K +1, Mg +2, Zn +2, Sn +2 and F -1.

Local structure and the atoms' vibrations of polymorph F3: near contacts, from the learned potential's harmonic phonons
Polymorph F3 is an ensemble of orderings, and the values are those of ordering F3-6 (P1, 60 atoms) alone. It stands for 48% of the weight at 300 K, which is its own and that of any other orderings that weren't calculated and are assigned to it. It is periodic, so disorder among the sites isn't included.
| Pair | Contacts in the primitive cell | Mean length (Å) | Static variance (Å²) | Thermal σ² at 20 K (Å²) | At 300 K | Range of lengths (Å) | Range of σ² at 300 K |
| --- | --- | --- | --- | --- | --- | --- | --- |
| Mg–F | 24 | 1.989 | 0.0016 | 0.0039 | 0.0059 | 1.922 to 2.078 | 0.0043 to 0.0099 |
| K–F | 122 | 2.815 | 0.0188 | 0.0084 | 0.0280 | 2.522 to 3.232 | 0.0107 to 0.0958 |
| Zn–F | 18 | 2.033 | 0.0064 | 0.0035 | 0.0072 | 1.919 to 2.293 | 0.0036 to 0.0290 |
| Sn–F | 21 | 2.185 | 0.0180 | 0.0036 | 0.0088 | 2.024 to 2.470 | 0.0032 to 0.0245 |

The atoms' vibrations in ordering F3-6, where β is the reduced partition function ratio for a nominal isotope one unit heavier than the element's mean mass
| Element | Kinetic energy at 300 K (meV) | Mean force constant (N/m) | 1000 ln β per mass unit at 300 K | At 600 K |
| --- | --- | --- | --- | --- |
| F | 44.54 | 91 | 11.14 | 2.90 |
| Mg | 48.68 | 204 | 15.13 | 3.97 |
| K | 40.33 | 49 | 1.50 | 0.38 |
| Zn | 42.37 | 194 | 2.09 | 0.54 |
| Sn | 40.80 | 199 | 0.65 | 0.17 |

Limits and warnings
The motion is harmonic, so the peaks are symmetric. These values have no error bar of their own.
In ordering F3-6 51% of the rms force at 600 K isn't harmonic, so its values at that temperature and above are rough.
For K in ordering F3-6 43% of the rms force isn't harmonic at 300 K, so that element's motion is rough from there.
In ordering F3-1 56% of the rms force at 600 K isn't harmonic, so its values at that temperature and above are rough.
For K in ordering F3-1 42% of the rms force isn't harmonic at 300 K, so that element's motion is rough from there.
In ordering S149 51% of the rms force at 600 K isn't harmonic, so its values at that temperature and above are rough.
For K in ordering S149 46% of the rms force isn't harmonic at 300 K, so that element's motion is rough from there.
No separate long-range electric term is added to the phonons, so the splitting of longitudinal from transverse optical modes is missing at Γ and rough near it.
The K–F shell has no clear end, as the next distance after 3.232 Å is 3.356 Å.

Wall time and hardware
The phonons, the pair distributions and the neutron spectra together, in the learned potential, for ordering F3-6 (60 atoms in the cell): 106 s on one H100 and 20 CPU cores, both shared with up to five other calculations.
The phonons, the pair distributions and the neutron spectra together, in the learned potential, for ordering F3-1 (60 atoms in the cell): 121 s on one H100 and 20 CPU cores, both shared with up to five other calculations.
The phonons, the pair distributions and the neutron spectra together, in the learned potential, for ordering S149 (60 atoms in the cell): 106 s on one H100 and 20 CPU cores, both shared with up to five other calculations.
